# Phonons of ThMn2 in DFT: ThMn3Re2

Calculated with VASP (r²SCAN+rVV10) and phonopy.

## The displacements

| Run | Atom | Displacement (Å) | Energy above the undisplaced cell (meV) | Restoring force over displacement (eV/Å²) | Electronic steps |
| --- | --- | --- | --- | --- | --- |
| 1 | Th 1 | 0.0000 0.0141 0.0141 | 0.82 | 4.579 | 38 |
| 2 | Th 1 | 0.0141 0.0141 0.0000 | 0.82 | 4.569 | 35 |
| 3 | Mn 17 | 0.0000 0.0141 0.0141 | 0.77 | 4.197 | 31 |
| 4 | Mn 17 | 0.0141 0.0000 0.0141 | 1.22 | 6.362 | 31 |
| 5 | Mn 17 | 0.0141 0.0141 0.0000 | 0.77 | 4.201 | 31 |
| 6 | Mn 33 | 0.0000 0.0141 0.0141 | 0.79 | 4.192 | 36 |
| 7 | Mn 33 | 0.0141 0.0141 0.0000 | 1.23 | 6.377 | 35 |
| 8 | Mn 41 | 0.0000 0.0141 0.0141 | 1.23 | 6.377 | 36 |
| 9 | Mn 41 | 0.0141 0.0141 0.0000 | 0.79 | 4.191 | 35 |
| 10 | Th 1 | 0.0000 −0.0141 −0.0141 | 0.80 | 4.571 | 31 |
| 11 | Th 1 | −0.0141 −0.0141 0.0000 | 0.82 | 4.578 | 35 |
| 12 | Mn 17 | 0.0000 −0.0141 −0.0141 | 0.79 | 4.190 | 37 |
| 13 | Mn 17 | −0.0141 0.0000 −0.0141 | 1.23 | 6.364 | 34 |
| 14 | Mn 17 | −0.0141 −0.0141 0.0000 | 0.77 | 4.187 | 31 |
| 15 | Mn 33 | 0.0000 −0.0141 −0.0141 | 0.78 | 4.191 | 34 |
| 16 | Mn 33 | −0.0141 −0.0141 0.0000 | 1.23 | 6.374 | 34 |
| 17 | Mn 41 | 0.0000 −0.0141 −0.0141 | 1.23 | 6.342 | 35 |
| 18 | Mn 41 | −0.0141 −0.0141 0.0000 | 0.79 | 4.195 | 37 |

## The run that the report quotes

```
DAV:  29    -0.168261918587E+04    0.46976E-04   -0.64192E-05 38616   0.526E-02    0.239E-02
DAV:  30    -0.168261915978E+04    0.26092E-04   -0.26708E-05 33640   0.396E-02    0.149E-02
DAV:  31    -0.168261915515E+04    0.46284E-05   -0.59872E-06 21840   0.252E-02    0.873E-03
DAV:  32    -0.168261913621E+04    0.18943E-04   -0.64801E-06 21752   0.188E-02    0.377E-03
DAV:  33    -0.168261912503E+04    0.11178E-04   -0.58358E-06 21640   0.188E-02    0.227E-03
DAV:  34    -0.168261911879E+04    0.62384E-05   -0.20442E-06 19000   0.143E-02    0.145E-03
DAV:  35    -0.168261911884E+04   -0.42972E-07   -0.16398E-06 18664   0.162E-02
   1 F= -.16826191E+04 E0= -.16824636E+04  d E =-.311091E+00  mag=    85.0935
```

```
  FREE ENERGIE OF THE ION-ELECTRON SYSTEM (eV)
  ---------------------------------------------------
  free  energy   TOTEN  =     -1682.61911884 eV

  energy  without entropy=    -1682.30802786  energy(sigma->0) =    -1682.46357335
 POSITION                                       TOTAL-FORCE (eV/Angst)
 -----------------------------------------------------------------------------------
      2.88088      4.80147      2.88088         0.003221      0.009902     -0.007685
      2.88088      8.64265      6.72206        -0.001535      0.001677     -0.000874
      6.72206      4.80147      6.72206         0.001828      0.000753      0.000067
      6.72206      8.64265     10.56324         0.000655     -0.000102      0.000959
      6.72206      8.64265      2.88088         0.001901      0.000875      0.000015
      6.72206     12.48383      6.72206         0.000947     -0.000533      0.001061
     10.56324      8.64265      6.72206         0.003732      0.009449     -0.006846
     10.56324     12.48383     10.56324        -0.001231      0.001351     -0.000603
      4.80147      4.80147      4.80147         0.019943      0.019953     -0.002196
      4.80147      8.64265      8.64265        -0.001852      0.000088      0.001630
      8.64265      4.80147      8.64265         0.000014     -0.002083      0.001353
      8.64265      8.64265     12.48383         0.001221      0.001407      0.000474
      8.64265      8.64265      4.80147         0.018062      0.018010     -0.002338
      8.64265     12.48383      8.64265        -0.002571     -0.000567      0.001083
     12.48383      8.64265      8.64265        -0.000626     -0.002486      0.001089
     12.48383     12.48383     12.48383         0.001519      0.001413      0.000487
      2.89503      2.89503      4.80147        -0.090213     -0.090154      0.030674
      2.88088      6.72206      8.64265         0.000359     -0.001354     -0.001248
      6.72206      2.88088      8.64265        -0.001028      0.000530     -0.001499
      6.72206      6.72206     12.48383        -0.001791     -0.001970     -0.002601
      6.72206      6.72206      4.80147         0.001443      0.001399     -0.002833
      6.72206     10.56324      8.64265         0.001833      0.000301     -0.002176
     10.56324      6.72206      8.64265         0.000101      0.001776     -0.002120
     10.56324     10.56324     12.48383        -0.000740     -0.000571      0.001218
      4.80147      2.88088      2.88088         0.010166      0.003022     -0.007800
      4.80147      6.72206      6.72206         0.000802      0.001751      0.000106
      8.64265      2.88088      6.72206         0.001571     -0.001382     -0.000858
      8.64265      6.72206     10.56324        -0.000284      0.000814      0.000955
      8.64265      6.72206      2.88088         0.001047      0.001610     -0.000099
      8.64265     10.56324      6.72206         0.009138      0.003977     -0.006711
     12.48383      6.72206      6.72206        -0.000309      0.000696      0.000934
     12.48383     10.56324     10.56324         0.001133     -0.000945     -0.000463
      0.00000      0.00000      0.00000         0.001623      0.001609      0.000174
      0.00000      3.84118      3.84118         0.003788      0.002375     -0.000538
      3.84118      0.00000      3.84118         0.002142      0.004077     -0.000983
      3.84118      3.84118      7.68236         0.002166      0.002497      0.005007
      3.84118      3.84118      0.00000         0.000263      0.000331     -0.000224
      3.84118      7.68236      3.84118         0.001004     -0.000129     -0.000871
      7.68236      3.84118      3.84118        -0.000279      0.001059     -0.000842
      7.68236      7.68236      7.68236         0.000818      0.001108      0.001391
      1.92059      1.92059      1.92059         0.002184      0.001871      0.004827
      1.92059      5.76177      5.76177         0.001482      0.003703     -0.000461
      5.76177      1.92059      5.76177         0.004152      0.001476     -0.000731
      5.76177      5.76177      9.60295         0.000975      0.001008      0.000603
      5.76177      5.76177      1.92059         0.000715      0.000344      0.000751
      5.76177      9.60295      5.76177        -0.000842      0.001344     -0.000594
      9.60295      5.76177      5.76177         0.001257     -0.001237     -0.000732
      9.60295      9.60295      9.60295         0.000097     -0.000041      0.000064
 -----------------------------------------------------------------------------------
    total drift:                                0.000160     -0.000181     -0.000010
```

## Frequencies at the wave vectors that the supercell holds, in THz

(0.500, 0.000, 0.000): 1.33 1.62 1.62 2.15 2.61 2.61 2.93 2.94 4.12 4.35 4.50 4.50 4.71 4.71 5.78 5.79 5.88 6.66

(0.500, 0.500, 0.500): 1.38 1.62 1.62 2.15 2.61 2.61 2.94 2.94 4.12 4.39 4.49 4.50 4.71 4.71 5.79 5.79 5.92 6.69

(0.000, 0.000, 0.500): 1.38 1.62 1.62 2.15 2.60 2.61 2.94 2.94 4.11 4.36 4.50 4.50 4.71 4.71 5.78 5.78 5.92 6.68

(0.500, 0.000, 0.500): 1.68 1.68 1.87 1.89 2.61 2.62 2.89 2.89 3.98 3.98 4.20 4.21 4.76 4.76 5.30 5.30 6.72 6.74

(0.000, 0.500, 0.500): 1.68 1.68 1.87 1.88 2.61 2.62 2.88 2.89 3.97 3.99 4.20 4.20 4.75 4.76 5.30 5.30 6.72 6.74
